# The vibrations under pressure: In2Ni3Si3, polymorph S4

The nominal charges in In2Ni3Si3 are In +3, Ni +2 and Si -4.

Settings, polymorph S4 of In2Ni3Si3
Our DFT code, 500 eV, 0 K, no spin or spin–orbit coupling; structure and forces: r²SCAN+rVV10
occupations: Gaussian smearing of 0.1 eV; no gap in r²SCAN+rVV10 on the 8×5×2 k-mesh
error bars cover: half the difference between squeezing and stretching; never the functional's error or temperature
not calculated: wave vectors other than Γ, pressures beyond these cells'

Modes at Γ under pressure, polymorph S4 of In2Ni3Si3: those with the least and the greatest Grüneisen parameter, and the one of highest frequency (one mode can be several of these)
cm⁻¹   symmetry  cm⁻¹ per GPa  Grüneisen
11.9   Au        2.14 ± 0.31   16.79
37.4   Au        -1.69 ± 0.03  -4.21
426.1  Au        5.09 ± 0.19   1.11
bulk modulus from these cells: 93.2 GPa
modes that soften by more than their error bar: 2 of 189

Wall time and hardware
Our DFT code, r²SCAN+rVV10, the stress and forces of a strained cell: 64 atoms (P-1 at rest), 8×5×2 k-points, 500 eV, 27 s (median of 12 runs) on one NVIDIA H100 GPU
Our DFT code, r²SCAN+rVV10, the forces in the squeezed cell: 64 atoms (P-1 at rest), 8×5×2 k-points, 500 eV, 13 s (median of 193 runs) on one NVIDIA H100 GPU
Our DFT code, r²SCAN+rVV10, the forces in the stretched cell: 64 atoms (P-1 at rest), 8×5×2 k-points, 500 eV, 13 s (median of 193 runs) on one NVIDIA H100 GPU
